# A comparison of methods: HgXe2F6 (part 2 of 2)

The nominal charges in HgXe2F6 are Hg +2, Xe +2 and F -1.

VASP's OUTCAR for polymorph S24, relaxed in r2SCAN+D3(BJ)
  FREE ENERGIE OF THE ION-ELECTRON SYSTEM (eV)
  ---------------------------------------------------
  free  energy   TOTEN  =      -248.52409768 eV
  energy  without entropy=     -248.52409768  energy(sigma->0) =     -248.52409768
 Edisp (eV)   -1.10205
  in kB      -2.74317    -2.74193    -2.71494     0.00000    -0.00000     0.00000
  external pressure =       -2.73 kB  Pullay stress =        0.00 kB
 VOLUME and BASIS-vectors are now :
 -----------------------------------------------------------------------------
  energy-cutoff  :      600.00
  volume of cell :      335.70
      direct lattice vectors                 reciprocal lattice vectors
     0.000000000  0.000000000 -6.266478222    -0.000000000 -0.000000000 -0.159579267
     0.000000000 -6.749169165  0.000000000    -0.062993867 -0.148166385 -0.000000000
    -7.937280563  3.374584583  0.000000000    -0.125987735 -0.000000000 -0.000000000
  length of vectors
     6.266478222  6.749169165  8.624861961     0.159579267  0.161001569  0.125987735

VASP's OUTCAR for polymorph S24, relaxed in r2SCAN+D4
  FREE ENERGIE OF THE ION-ELECTRON SYSTEM (eV)
  ---------------------------------------------------
  free  energy   TOTEN  =      -248.42411471 eV
  energy  without entropy=     -248.42411471  energy(sigma->0) =     -248.42411471
  Edisp (eV):   -0.99789
  in kB      -2.82582    -2.67213    -2.77177     0.00000     0.00000     0.00000
  external pressure =       -2.76 kB  Pullay stress =        0.00 kB
 VOLUME and BASIS-vectors are now :
 -----------------------------------------------------------------------------
  energy-cutoff  :      600.00
  volume of cell :      337.21
      direct lattice vectors                 reciprocal lattice vectors
     0.000000000  0.000000000 -6.278882721    -0.000000000 -0.000000000 -0.159264004
     0.000000000 -6.751904850  0.000000000    -0.062860893 -0.148106353 -0.000000000
    -7.954070913  3.375952425  0.000000000    -0.125721786 -0.000000000 -0.000000000
  length of vectors
     6.278882721  6.751904850  8.640850587     0.159264004  0.160894324  0.125721786

VASP's OUTCAR for polymorph S24, relaxed in r2SCAN+rVV10
  FREE ENERGIE OF THE ION-ELECTRON SYSTEM (eV)
  ---------------------------------------------------
  free  energy   TOTEN  =      -241.75343336 eV
  energy  without entropy=     -241.75343336  energy(sigma->0) =     -241.75343336
  in kB      -2.91827    -2.09983    -2.14820     0.00000     0.00000     0.00000
  external pressure =       -2.39 kB  Pullay stress =        0.00 kB
 VOLUME and BASIS-vectors are now :
 -----------------------------------------------------------------------------
  energy-cutoff  :      600.00
  volume of cell :      325.97
      direct lattice vectors                 reciprocal lattice vectors
     0.000000000  0.000000000 -6.182772792    -0.000000000  0.000000000 -0.161739730
    -0.000000000 -6.731615977  0.000000000    -0.063840596 -0.148552740 -0.000000000
    -7.832007042  3.365807988  0.000000000    -0.127681193  0.000000000  0.000000000
  length of vectors
     6.182772792  6.731615977  8.524611294     0.161739730  0.161689636  0.127681193

VASP's OUTCAR for polymorph S53, relaxed in r2SCAN+D3(BJ)
  FREE ENERGIE OF THE ION-ELECTRON SYSTEM (eV)
  ---------------------------------------------------
  free  energy   TOTEN  =      -496.81093891 eV
  energy  without entropy=     -496.81093891  energy(sigma->0) =     -496.81093891
 Edisp (eV)   -2.13757
  in kB      -2.31178    -2.33242    -2.08518    -0.00984    -0.03703    -0.00903
  external pressure =       -2.24 kB  Pullay stress =        0.00 kB
 VOLUME and BASIS-vectors are now :
 -----------------------------------------------------------------------------
  energy-cutoff  :      600.00
  volume of cell :      695.74
      direct lattice vectors                 reciprocal lattice vectors
     6.574251917 -0.000129636 -0.002486997     0.152108599  0.000005769  0.000098518
    -0.000255564  6.715847171  0.001309381     0.000003055  0.148901481  0.000314412
    -0.010204874 -0.033273297 15.757903617     0.000024006 -0.000012372  0.063460208
  length of vectors
     6.574252388  6.715847303 15.757942050     0.152108631  0.148901813  0.063460213

VASP's OUTCAR for polymorph S53, relaxed in r2SCAN+D4
  FREE ENERGIE OF THE ION-ELECTRON SYSTEM (eV)
  ---------------------------------------------------
  free  energy   TOTEN  =      -496.61872608 eV
  energy  without entropy=     -496.61872608  energy(sigma->0) =     -496.61872608
  Edisp (eV):   -1.93888
  in kB      -2.28135    -2.27347    -2.15369    -0.01608    -0.04057    -0.00747
  external pressure =       -2.24 kB  Pullay stress =        0.00 kB
 VOLUME and BASIS-vectors are now :
 -----------------------------------------------------------------------------
  energy-cutoff  :      600.00
  volume of cell :      698.58
      direct lattice vectors                 reciprocal lattice vectors
     6.579970764 -0.000069615 -0.002844662     0.151976405  0.000004372  0.000106437
    -0.000194342  6.722967711  0.001323690     0.000001709  0.148743773  0.000313453
    -0.011058856 -0.033278582 15.791848405     0.000027376 -0.000012467  0.063323802
  length of vectors
     6.579971379  6.722967844 15.791887342     0.151976443  0.148744104  0.063323810

VASP's OUTCAR for polymorph S53, relaxed in r2SCAN+rVV10
  FREE ENERGIE OF THE ION-ELECTRON SYSTEM (eV)
  ---------------------------------------------------
  free  energy   TOTEN  =      -483.17697105 eV
  energy  without entropy=     -483.17697105  energy(sigma->0) =     -483.17697105
  in kB      -2.63708    -3.64831    -1.85224     0.01999    -0.03279     0.08640
  external pressure =       -2.71 kB  Pullay stress =        0.00 kB
 VOLUME and BASIS-vectors are now :
 -----------------------------------------------------------------------------
  energy-cutoff  :      600.00
  volume of cell :      677.94
      direct lattice vectors                 reciprocal lattice vectors
     6.535926861 -0.000202173  0.000095050     0.153000489 -0.000001926 -0.000039851
     0.000084489  6.678475337  0.001533099     0.000004636  0.149734847 -0.000313824
     0.004045757  0.032551193 15.531217490    -0.000000937 -0.000014780  0.064386484
  length of vectors
     6.535926865  6.678475513 15.531252128     0.153000494  0.149735176  0.064386486

VASP's OUTCAR for polymorph S44, relaxed in r2SCAN+D3(BJ)
  FREE ENERGIE OF THE ION-ELECTRON SYSTEM (eV)
  ---------------------------------------------------
  free  energy   TOTEN  =      -496.88352180 eV
  energy  without entropy=     -496.88352180  energy(sigma->0) =     -496.88352180
 Edisp (eV)   -2.15846
  in kB      -2.35345    -2.35185    -2.02232    -0.00652    -0.06613    -0.01224
  external pressure =       -2.24 kB  Pullay stress =        0.00 kB
 VOLUME and BASIS-vectors are now :
 -----------------------------------------------------------------------------
  energy-cutoff  :      600.00
  volume of cell :      687.88
      direct lattice vectors                 reciprocal lattice vectors
     6.488919318 -0.000565348 -0.000348700     0.154108861 -0.000026558 -0.000050012
     0.001155536  6.728954116 -0.012578357     0.000012928  0.148610821 -0.000364949
     0.005119185  0.038686965 15.753904054     0.000003421  0.000118654  0.063476037
  length of vectors
     6.488919352  6.728965972 15.753952388     0.154108872  0.148611270  0.063476148

VASP's OUTCAR for polymorph S44, relaxed in r2SCAN+D4
  FREE ENERGIE OF THE ION-ELECTRON SYSTEM (eV)
  ---------------------------------------------------
  free  energy   TOTEN  =      -496.68780252 eV
  energy  without entropy=     -496.68780252  energy(sigma->0) =     -496.68780252
  Edisp (eV):   -1.95817
  in kB      -2.26178    -2.68654    -1.99576     0.02363    -0.07602    -0.04637
  external pressure =       -2.31 kB  Pullay stress =        0.00 kB
 VOLUME and BASIS-vectors are now :
 -----------------------------------------------------------------------------
  energy-cutoff  :      600.00
  volume of cell :      689.99
      direct lattice vectors                 reciprocal lattice vectors
     6.492072080 -0.001242878  0.001170307     0.154034040 -0.000010494 -0.000085820
     0.000451966  6.733691833 -0.012167501     0.000028498  0.148506268 -0.000373468
     0.008796446  0.039691022 15.783476461    -0.000011399  0.000114484  0.063357116
  length of vectors
     6.492072305  6.733702841 15.783528818     0.154034064  0.148506740  0.063357221

VASP's OUTCAR for polymorph S44, relaxed in r2SCAN+rVV10
  FREE ENERGIE OF THE ION-ELECTRON SYSTEM (eV)
  ---------------------------------------------------
  free  energy   TOTEN  =      -483.28584915 eV
  energy  without entropy=     -483.28584915  energy(sigma->0) =     -483.28584915
  in kB      -2.27196    -2.48560    -2.10172     0.04488     0.53667     0.03311
  external pressure =       -2.29 kB  Pullay stress =        0.00 kB
 VOLUME and BASIS-vectors are now :
 -----------------------------------------------------------------------------
  energy-cutoff  :      600.00
  volume of cell :      668.58
      direct lattice vectors                 reciprocal lattice vectors
     6.425851967 -0.000968325 -0.003041318     0.155621327  0.000016612 -0.000132668
    -0.000729410  6.680830460 -0.019089176     0.000022661  0.149682625  0.000221266
     0.013279252 -0.023023897 15.573879761     0.000030418  0.000183472  0.064210321
  length of vectors
     6.425852759  6.680857772 15.573902441     0.155621385  0.149682790  0.064210590

VASP's OUTCAR for polymorph S79, relaxed in r2SCAN+D3(BJ)
  FREE ENERGIE OF THE ION-ELECTRON SYSTEM (eV)
  ---------------------------------------------------
  free  energy   TOTEN  =      -248.38083318 eV
  energy  without entropy=     -248.38083318  energy(sigma->0) =     -248.38083318
 Edisp (eV)   -1.07029
  in kB      -1.41154    -1.39263    -1.59587     0.00000     0.00000     0.00000
  external pressure =       -1.47 kB  Pullay stress =        0.00 kB
 VOLUME and BASIS-vectors are now :
 -----------------------------------------------------------------------------
  energy-cutoff  :      600.00
  volume of cell :      345.81
      direct lattice vectors                 reciprocal lattice vectors
    -6.610229630  0.000000000  0.000000000    -0.151280675  0.000000000 -0.000000000
     0.000000000  6.611291654  0.000000000     0.000000000  0.151256374 -0.063188714
     0.000000000 -3.305645827 -7.912805444     0.000000000  0.000000000 -0.126377428
  length of vectors
     6.610229630  6.611291654  8.575534055     0.151280675  0.163924690  0.126377428

VASP's OUTCAR for polymorph S79, relaxed in r2SCAN+D4
  FREE ENERGIE OF THE ION-ELECTRON SYSTEM (eV)
  ---------------------------------------------------
  free  energy   TOTEN  =      -248.28666461 eV
  energy  without entropy=     -248.28666461  energy(sigma->0) =     -248.28666461
  Edisp (eV):   -0.96810
  in kB      -2.47067    -2.47907    -2.44966     0.00000     0.00000     0.00000
  external pressure =       -2.47 kB  Pullay stress =        0.00 kB
 VOLUME and BASIS-vectors are now :
 -----------------------------------------------------------------------------
  energy-cutoff  :      600.00
  volume of cell :      348.48
      direct lattice vectors                 reciprocal lattice vectors
    -6.619462898  0.000000000  0.000000000    -0.151069659  0.000000000  0.000000000
     0.000000000  6.620907267  0.000000000     0.000000000  0.151036702 -0.062882732
     0.000000000 -3.310453634 -7.951308509     0.000000000  0.000000000 -0.125765463
  length of vectors
     6.619462898  6.620907267  8.612921122     0.151069659  0.163604167  0.125765463

VASP's OUTCAR for polymorph S79, relaxed in r2SCAN+rVV10
  FREE ENERGIE OF THE ION-ELECTRON SYSTEM (eV)
  ---------------------------------------------------
  free  energy   TOTEN  =      -241.56682633 eV
  energy  without entropy=     -241.56682633  energy(sigma->0) =     -241.56682633
  in kB      -2.13265    -2.29338    -2.32208     0.00000     0.00000     0.00000
  external pressure =       -2.25 kB  Pullay stress =        0.00 kB
 VOLUME and BASIS-vectors are now :
 -----------------------------------------------------------------------------
  energy-cutoff  :      600.00
  volume of cell :      338.20
      direct lattice vectors                 reciprocal lattice vectors
     0.000000000 -6.577329759 -0.000000000     0.000000000 -0.152037382  0.063943914
     6.575920396  0.000000000  0.000000000     0.152069967  0.000000000 -0.000000000
     0.000000000  3.288664880  7.819352485     0.000000000 -0.000000000  0.127887827
  length of vectors
     6.577329759  6.575920396  8.482781971     0.164936927  0.152069967  0.127887827

VASP's OUTCAR for polymorph S95, relaxed in r2SCAN+D3(BJ)
  FREE ENERGIE OF THE ION-ELECTRON SYSTEM (eV)
  ---------------------------------------------------
  free  energy   TOTEN  =      -496.75807509 eV
  energy  without entropy=     -496.75807509  energy(sigma->0) =     -496.75807509
 Edisp (eV)   -2.13080
  in kB      -3.12348    -2.91147    -2.31112     0.07781     0.06843     0.01334
  external pressure =       -2.78 kB  Pullay stress =        0.00 kB
 VOLUME and BASIS-vectors are now :
 -----------------------------------------------------------------------------
  energy-cutoff  :      600.00
  volume of cell :      697.72
      direct lattice vectors                 reciprocal lattice vectors
     6.586669548 -0.001904286 -0.000940717     0.151821801  0.000013108  0.000010947
    -0.000575976  6.674060355 -0.003477653     0.000043288  0.149833718 -0.000215384
    -0.001146427  0.022815687 15.871669211     0.000009008  0.000032831  0.063005299
  length of vectors
     6.586669890  6.674061286 15.871685652     0.151821802  0.149833879  0.063005308

VASP's OUTCAR for polymorph S95, relaxed in r2SCAN+D4
  FREE ENERGIE OF THE ION-ELECTRON SYSTEM (eV)
  ---------------------------------------------------
  free  energy   TOTEN  =      -496.56654076 eV
  energy  without entropy=     -496.56654076  energy(sigma->0) =     -496.56654076
  Edisp (eV):   -1.93371
  in kB      -3.13298    -2.87240    -2.27841     0.08766     0.06747     0.01077
  external pressure =       -2.76 kB  Pullay stress =        0.00 kB
 VOLUME and BASIS-vectors are now :
 -----------------------------------------------------------------------------
  energy-cutoff  :      600.00
  volume of cell :      700.27
      direct lattice vectors                 reciprocal lattice vectors
     6.591992042 -0.002138688 -0.000737439     0.151699219  0.000018449  0.000006282
    -0.000812210  6.679693079 -0.003415658     0.000048546  0.149707373 -0.000216395
    -0.000661411  0.022987883 15.903458731     0.000007045  0.000032154  0.062879357
  length of vectors
     6.591992430  6.679694002 15.903475359     0.151699220  0.149707537  0.062879366

VASP's OUTCAR for polymorph S95, relaxed in r2SCAN+rVV10
  FREE ENERGIE OF THE ION-ELECTRON SYSTEM (eV)
  ---------------------------------------------------
  free  energy   TOTEN  =      -483.12580937 eV
  energy  without entropy=     -483.12580937  energy(sigma->0) =     -483.12580937
  in kB      -2.54542    -2.46369    -2.12262    -0.01331    -0.02545    -0.01531
  external pressure =       -2.38 kB  Pullay stress =        0.00 kB
 VOLUME and BASIS-vectors are now :
 -----------------------------------------------------------------------------
  energy-cutoff  :      600.00
  volume of cell :      679.11
      direct lattice vectors                 reciprocal lattice vectors
     6.549899414 -0.000095440 -0.001045774     0.152674094 -0.000033174 -0.000035086
     0.001441403  6.631587593  0.001902536     0.000002157  0.150793527 -0.000253948
     0.003598680  0.026329692 15.634537099     0.000010212 -0.000018352  0.063960988
  length of vectors
     6.549899498  6.631588023 15.634559684     0.152674102  0.150793740  0.063960992

VASP's OUTCAR for XeF2, relaxed in r2SCAN+D3(BJ)
  FREE ENERGIE OF THE ION-ELECTRON SYSTEM (eV)
  ---------------------------------------------------
  free  energy   TOTEN  =       -31.97883826 eV
  energy  without entropy=      -31.97883826  energy(sigma->0) =      -31.97883826
 Edisp (eV)   -0.16727
  in kB      -1.72426    -1.72426    -2.53820     0.00000     0.00000     0.00000
  external pressure =       -2.00 kB  Pullay stress =        0.00 kB
 VOLUME and BASIS-vectors are now :
 -----------------------------------------------------------------------------
  energy-cutoff  :      600.00
  volume of cell :       62.63
      direct lattice vectors                 reciprocal lattice vectors
    -4.211884758  0.000000000  0.000000000    -0.237423400  0.000000000 -0.141627024
     0.000000000  4.211884758  0.000000000    -0.000000000  0.237423400 -0.141627024
     2.105942379 -2.105942379 -3.530399667    -0.000000000  0.000000000 -0.283254049
  length of vectors
     4.211884758  4.211884758  4.618842758     0.276456298  0.276456298  0.283254049

VASP's OUTCAR for XeF2, relaxed in r2SCAN+D4
  FREE ENERGIE OF THE ION-ELECTRON SYSTEM (eV)
  ---------------------------------------------------
  free  energy   TOTEN  =       -31.96770696 eV
  energy  without entropy=      -31.96770696  energy(sigma->0) =      -31.96770696
  Edisp (eV):   -0.15562
  in kB      -1.64387    -1.64387    -2.51357     0.00000     0.00000     0.00000
  external pressure =       -1.93 kB  Pullay stress =        0.00 kB
 VOLUME and BASIS-vectors are now :
 -----------------------------------------------------------------------------
  energy-cutoff  :      600.00
  volume of cell :       62.82
      direct lattice vectors                 reciprocal lattice vectors
    -4.217277723  0.000000000  0.000000000    -0.237119788  0.000000000 -0.141565264
     0.000000000  4.217277723  0.000000000    -0.000000000  0.237119788 -0.141565264
     2.108638861 -2.108638861 -3.531939881    -0.000000000  0.000000000 -0.283130527
  length of vectors
     4.217277723  4.217277723  4.622479315     0.276163933  0.276163933  0.283130527

VASP's OUTCAR for XeF2, relaxed in r2SCAN+rVV10
  FREE ENERGIE OF THE ION-ELECTRON SYSTEM (eV)
  ---------------------------------------------------
  free  energy   TOTEN  =       -30.93861076 eV
  energy  without entropy=      -30.93861076  energy(sigma->0) =      -30.93861076
  in kB      -2.10020    -2.10020    -1.69340     0.00000     0.00000    -0.00000
  external pressure =       -1.96 kB  Pullay stress =        0.00 kB
 VOLUME and BASIS-vectors are now :
 -----------------------------------------------------------------------------
  energy-cutoff  :      600.00
  volume of cell :       60.63
      direct lattice vectors                 reciprocal lattice vectors
    -4.154082135  0.000000000  0.000000000    -0.240727065  0.000000000 -0.142307221
    -0.000000000  4.154082135  0.000000000    -0.000000000  0.240727065 -0.142307221
     2.077041067 -2.077041067 -3.513525149    -0.000000000  0.000000000 -0.284614442
  length of vectors
     4.154082135  4.154082135  4.579635156     0.279644176  0.279644176  0.284614442

VASP's OUTCAR for HgF2, relaxed in r2SCAN+D3(BJ)
  FREE ENERGIE OF THE ION-ELECTRON SYSTEM (eV)
  ---------------------------------------------------
  free  energy   TOTEN  =       -60.55351608 eV
  energy  without entropy=      -60.55351608  energy(sigma->0) =      -60.55351608
 Edisp (eV)   -0.23603
  in kB      -3.20559    -3.20559    -3.20559     0.00000    -0.00000     0.00000
  external pressure =       -3.21 kB  Pullay stress =        0.00 kB
 VOLUME and BASIS-vectors are now :
 -----------------------------------------------------------------------------
  energy-cutoff  :      600.00
  volume of cell :       42.33
      direct lattice vectors                 reciprocal lattice vectors
    -0.000000000  2.766216489  2.766216489    -0.180752303  0.180752303  0.180752303
     2.766216489  0.000000000  2.766216489     0.180752303 -0.180752303  0.180752303
     2.766216489  2.766216489 -0.000000000     0.180752303  0.180752303 -0.180752303
  length of vectors
     3.912020875  3.912020875  3.912020875     0.313072172  0.313072172  0.313072172

VASP's OUTCAR for HgF2, relaxed in r2SCAN+D4
  FREE ENERGIE OF THE ION-ELECTRON SYSTEM (eV)
  ---------------------------------------------------
  free  energy   TOTEN  =       -60.52044925 eV
  energy  without entropy=      -60.52044925  energy(sigma->0) =      -60.52044925
  Edisp (eV):   -0.20258
  in kB      -3.07386    -3.07386    -3.07386     0.00000     0.00000     0.00000
  external pressure =       -3.07 kB  Pullay stress =        0.00 kB
 VOLUME and BASIS-vectors are now :
 -----------------------------------------------------------------------------
  energy-cutoff  :      600.00
  volume of cell :       42.40
      direct lattice vectors                 reciprocal lattice vectors
    -0.000000000  2.767739735  2.767739735    -0.180652824  0.180652824  0.180652824
     2.767739735  0.000000000  2.767739735     0.180652824 -0.180652824  0.180652824
     2.767739735  2.767739735 -0.000000000     0.180652824  0.180652824 -0.180652824
  length of vectors
     3.914175070  3.914175070  3.914175070     0.312899870  0.312899870  0.312899870

VASP's OUTCAR for HgF2, relaxed in r2SCAN+rVV10
  FREE ENERGIE OF THE ION-ELECTRON SYSTEM (eV)
  ---------------------------------------------------
  free  energy   TOTEN  =       -59.24253881 eV
  energy  without entropy=      -59.24253881  energy(sigma->0) =      -59.24253881
  in kB      -2.16161    -2.16161    -2.16161    -0.00000     0.00000     0.00000
  external pressure =       -2.16 kB  Pullay stress =        0.00 kB
 VOLUME and BASIS-vectors are now :
 -----------------------------------------------------------------------------
  energy-cutoff  :      600.00
  volume of cell :       42.08
      direct lattice vectors                 reciprocal lattice vectors
    -0.000000000  2.760726853  2.760726853    -0.181111724  0.181111724  0.181111724
     2.760726853 -0.000000000  2.760726853     0.181111724 -0.181111724  0.181111724
     2.760726853  2.760726853 -0.000000000     0.181111724  0.181111724 -0.181111724
  length of vectors
     3.904257358  3.904257358  3.904257358     0.313694708  0.313694708  0.313694708

VASP's OUTCAR for XeF2 gas, relaxed in r2SCAN+D3(BJ)
  FREE ENERGIE OF THE ION-ELECTRON SYSTEM (eV)
  ---------------------------------------------------
  free  energy   TOTEN  =       -31.42099172 eV
  energy  without entropy=      -31.42099172  energy(sigma->0) =      -31.42099172
 Edisp (eV)   -0.00782
  in kB      -0.03595    -0.00422    -0.02155     0.01143    -0.02125    -0.01080
  external pressure =       -0.02 kB  Pullay stress =        0.00 kB
 VOLUME and BASIS-vectors are now :
 -----------------------------------------------------------------------------
  energy-cutoff  :      600.00
  volume of cell :     2428.20
      direct lattice vectors                 reciprocal lattice vectors
    12.197720000  0.000000000 -0.000000000     0.081982534 -0.000000000 -0.000000000
     0.000000000 14.026080000  0.000000000    -0.000000000  0.071295758 -0.000000000
     0.000000000  0.000000000 14.192870000     0.000000000 -0.000000000  0.070457913
  length of vectors
    12.197720000 14.026080000 14.192870000     0.081982534  0.071295758  0.070457913

VASP's OUTCAR for XeF2 gas, relaxed in r2SCAN+D4
  FREE ENERGIE OF THE ION-ELECTRON SYSTEM (eV)
  ---------------------------------------------------
  free  energy   TOTEN  =       -31.42174241 eV
  energy  without entropy=      -31.42174241  energy(sigma->0) =      -31.42174241
  Edisp (eV):   -0.00857
  in kB      -0.03599    -0.00461    -0.02192     0.01127    -0.02090    -0.01065
  external pressure =       -0.02 kB  Pullay stress =        0.00 kB
 VOLUME and BASIS-vectors are now :
 -----------------------------------------------------------------------------
  energy-cutoff  :      600.00
  volume of cell :     2428.20
      direct lattice vectors                 reciprocal lattice vectors
    12.197720000  0.000000000 -0.000000000     0.081982534 -0.000000000 -0.000000000
     0.000000000 14.026080000  0.000000000    -0.000000000  0.071295758 -0.000000000
     0.000000000  0.000000000 14.192870000     0.000000000 -0.000000000  0.070457913
  length of vectors
    12.197720000 14.026080000 14.192870000     0.081982534  0.071295758  0.070457913

VASP's OUTCAR for XeF2 gas, relaxed in r2SCAN+rVV10
  FREE ENERGIE OF THE ION-ELECTRON SYSTEM (eV)
  ---------------------------------------------------
  free  energy   TOTEN  =       -30.28547836 eV
  energy  without entropy=      -30.28547836  energy(sigma->0) =      -30.28547836
  in kB      -0.04061    -0.01890    -0.03574     0.00581    -0.00925    -0.00538
  external pressure =       -0.03 kB  Pullay stress =        0.00 kB
 VOLUME and BASIS-vectors are now :
 -----------------------------------------------------------------------------
  energy-cutoff  :      600.00
  volume of cell :     2428.20
      direct lattice vectors                 reciprocal lattice vectors
    12.197720000  0.000000000 -0.000000000     0.081982534 -0.000000000 -0.000000000
     0.000000000 14.026080000  0.000000000    -0.000000000  0.071295758 -0.000000000
     0.000000000  0.000000000 14.192870000     0.000000000 -0.000000000  0.070457913
  length of vectors
    12.197720000 14.026080000 14.192870000     0.081982534  0.071295758  0.070457913

VASP's OUTCAR for HgF2 gas, relaxed in r2SCAN+D3(BJ)
  FREE ENERGIE OF THE ION-ELECTRON SYSTEM (eV)
  ---------------------------------------------------
  free  energy   TOTEN  =       -59.04268779 eV
  energy  without entropy=      -59.04268779  energy(sigma->0) =      -59.04268779
 Edisp (eV)   -0.00736
  in kB      -0.01525    -0.02212    -0.01653    -0.00884    -0.00954     0.00954
  external pressure =       -0.02 kB  Pullay stress =        0.00 kB
 VOLUME and BASIS-vectors are now :
 -----------------------------------------------------------------------------
  energy-cutoff  :      600.00
  volume of cell :     2452.39
      direct lattice vectors                 reciprocal lattice vectors
    13.196160000  0.000000000  0.000000000     0.075779621 -0.000000000 -0.000000000
     0.000000000 13.463490000  0.000000000     0.000000000  0.074274947 -0.000000000
     0.000000000  0.000000000 13.803350000     0.000000000 -0.000000000  0.072446182
  length of vectors
    13.196160000 13.463490000 13.803350000     0.075779621  0.074274947  0.072446182

VASP's OUTCAR for HgF2 gas, relaxed in r2SCAN+D4
  FREE ENERGIE OF THE ION-ELECTRON SYSTEM (eV)
  ---------------------------------------------------
  free  energy   TOTEN  =       -59.04307761 eV
  energy  without entropy=      -59.04307761  energy(sigma->0) =      -59.04307761
  Edisp (eV):   -0.00775
  in kB      -0.01538    -0.02226    -0.01679    -0.00870    -0.00941     0.00933
  external pressure =       -0.02 kB  Pullay stress =        0.00 kB
 VOLUME and BASIS-vectors are now :
 -----------------------------------------------------------------------------
  energy-cutoff  :      600.00
  volume of cell :     2452.39
      direct lattice vectors                 reciprocal lattice vectors
    13.196160000  0.000000000  0.000000000     0.075779621 -0.000000000 -0.000000000
     0.000000000 13.463490000  0.000000000     0.000000000  0.074274947 -0.000000000
     0.000000000  0.000000000 13.803350000     0.000000000 -0.000000000  0.072446182
  length of vectors
    13.196160000 13.463490000 13.803350000     0.075779621  0.074274947  0.072446182

VASP's OUTCAR for HgF2 gas, relaxed in r2SCAN+rVV10
  FREE ENERGIE OF THE ION-ELECTRON SYSTEM (eV)
  ---------------------------------------------------
  free  energy   TOTEN  =       -57.60586818 eV
  energy  without entropy=      -57.60586818  energy(sigma->0) =      -57.60586818
  in kB      -0.02810    -0.03159    -0.03404     0.00310     0.00413    -0.00660
  external pressure =       -0.03 kB  Pullay stress =        0.00 kB
 VOLUME and BASIS-vectors are now :
 -----------------------------------------------------------------------------
  energy-cutoff  :      600.00
  volume of cell :     2452.39
      direct lattice vectors                 reciprocal lattice vectors
    13.196160000  0.000000000 -0.000000000     0.075779621 -0.000000000 -0.000000000
     0.000000000 13.463490000 -0.000000000     0.000000000  0.074274947  0.000000000
     0.000000000 -0.000000000 13.803350000     0.000000000  0.000000000  0.072446182
  length of vectors
    13.196160000 13.463490000 13.803350000     0.075779621  0.074274947  0.072446182
